# HSE06 under pressure for S40: Na2Li2TiSiF12

Its self-consistent runs, the preliminary ones and those for corrections included. Energies and band edges depend on the cutoff and k-points, and different programs and functionals share no zero. A gap that is reported also takes in k-points off these meshes
| Program | Functional | Cutoff (eV) | Cell | Å³/atom | k-points | Energy (eV) | Band edges on its mesh (eV) | Pressure (GPa) | Largest force (eV/Å) |
| --- | --- | --- | --- | --- | --- | --- | --- | --- | --- |
| Our DFT code | r2scan+rvv10 | 500 | Na4Li4Ti2Si2F24 | 10.788 | 38 | −32537.02623 | 0.7571 6.0399 | 0.176 | 0.0015 |
| Our DFT code | r2scan+rvv10 | 500 | Na4Li4Ti2Si2F24 | 10.896 | 38 | −32537.02077 | 0.6750 5.9468 | −0.317 | 0.0012 |
| Our DFT code | r2scan+rvv10 | 500 | Na4Li4Ti2Si2F24 | 10.896 | 38 | −32537.01870 | 0.6675 5.9391 | −0.332 | 0.0010 |
| Our DFT code | r2scan+rvv10 | 500 | Na4Li4Ti2Si2F24 | 10.896 | 38 | −32537.01919 | 0.6701 5.9335 | −0.311 | 0.0005 |
| Our DFT code | r2scan+rvv10 | 500 | Na4Li4Ti2Si2F24 | 10.788 | 38 | −32537.01901 | 0.7588 6.0314 | 0.196 | 0.0012 |
| Our DFT code | r2scan+rvv10 | 500 | Na4Li4Ti2Si2F24 | 10.574 | 38 | −32536.99193 | 0.9361 6.2441 | 1.275 | 0.0014 |
| Our DFT code | r2scan+rvv10 | 500 | Na4Li4Ti2Si2F24 | 11.006 | 38 | −32537.01044 | 0.5847 5.8411 | −0.800 | 0.0011 |
| Our DFT code | hse06 | 500 | Na4Li4Ti2Si2F24 | 10.788 | 10 | −32481.02719 | −0.3697 6.6431 |  |  |
| Our DFT code | r2scan+rvv10 | 500 | Na4Li4Ti2Si2F24 | 10.574 | 15 | −32536.99202 | 0.9363 6.2411 |  |  |
| Our DFT code | r2scan+rvv10 | 500 | Na4Li4Ti2Si2F24 | 10.788 | 15 | −32537.02628 | 0.7573 6.0372 |  |  |
| Our DFT code | r2scan+rvv10 | 500 | Na4Li4Ti2Si2F24 | 11.006 | 15 | −32537.01045 | 0.5849 5.8388 |  |  |
| Our DFT code | hse06 | 500 | Na4Li4Ti2Si2F24 | 10.574 | 10 | −32480.86967 | −0.1936 6.8446 |  |  |
| Our DFT code | hse06 | 500 | Na4Li4Ti2Si2F24 | 10.788 | 10 | −32481.03106 | −0.3718 6.6393 |  |  |
| Our DFT code | hse06 | 500 | Na4Li4Ti2Si2F24 | 11.006 | 10 | −32481.14136 | −0.5435 6.4394 |  |  |
